# Phonons of BF3 in DFT: NaB4SbF16

Calculated with VASP (r²SCAN+rVV10) and phonopy.

## The displacements

| Run | Atom | Displacement (Å) | Energy above the undisplaced cell (meV) | Restoring force over displacement (eV/Å²) | Electronic steps |
| --- | --- | --- | --- | --- | --- |
| 1 | B 1 | −0.0139 0.0000 0.0143 | 15.99 | 56.755 | 10 |
| 2 | B 1 | −0.0143 0.0000 −0.0140 | 7.51 | 16.007 | 10 |
| 3 | B 1 | 0.0000 −0.0200 0.0000 | 15.90 | 58.964 | 10 |
| 4 | B 7 | −0.0139 0.0000 0.0143 | 16.10 | 57.890 | 10 |
| 5 | B 7 | −0.0143 0.0000 −0.0140 | 14.69 | 50.968 | 10 |
| 6 | B 7 | 0.0000 −0.0200 0.0000 | 8.78 | 22.113 | 10 |
| 7 | F 25 | −0.0139 0.0000 0.0143 | 7.35 | 15.128 | 10 |
| 8 | F 25 | −0.0143 0.0000 −0.0140 | 4.81 | 3.960 | 10 |
| 9 | F 25 | 0.0000 −0.0200 0.0000 | 10.83 | 33.555 | 10 |
| 10 | F 28 | −0.0139 0.0000 0.0143 | 12.45 | 44.984 | 10 |
| 11 | F 28 | −0.0143 0.0000 −0.0140 | 5.67 | 5.617 | 10 |
| 12 | F 28 | 0.0000 −0.0200 0.0000 | 5.53 | 6.273 | 10 |
| 13 | F 34 | −0.0139 0.0000 0.0143 | 7.02 | 13.893 | 10 |
| 14 | F 34 | −0.0143 0.0000 −0.0140 | 4.91 | 3.476 | 10 |
| 15 | F 34 | 0.0000 −0.0200 0.0000 | 10.88 | 33.304 | 10 |
| 16 | F 40 | −0.0139 0.0000 0.0143 | 5.89 | 8.348 | 10 |
| 17 | F 40 | −0.0143 0.0000 −0.0140 | 11.24 | 36.680 | 10 |
| 18 | F 40 | 0.0000 −0.0200 0.0000 | 5.65 | 8.203 | 10 |
| 19 | F 46 | −0.0139 0.0000 0.0143 | 8.99 | 24.240 | 10 |
| 20 | F 46 | −0.0143 0.0000 −0.0140 | 7.93 | 19.327 | 10 |
| 21 | F 46 | 0.0000 −0.0200 0.0000 | 6.22 | 9.426 | 10 |
| 22 | F 55 | −0.0139 0.0000 0.0143 | 12.29 | 41.961 | 10 |
| 23 | F 55 | −0.0143 0.0000 −0.0140 | 6.37 | 9.367 | 10 |
| 24 | F 55 | 0.0000 −0.0200 0.0000 | 4.84 | 3.223 | 10 |
| 25 | B 1 | 0.0139 0.0000 −0.0143 | 16.03 | 61.023 | 10 |
| 26 | B 1 | 0.0143 0.0000 0.0140 | 7.37 | 16.062 | 10 |
| 27 | B 1 | 0.0000 0.0200 0.0000 | 16.25 | 59.515 | 10 |
| 28 | B 7 | 0.0139 0.0000 −0.0143 | 16.14 | 61.067 | 10 |
| 29 | B 7 | 0.0143 0.0000 0.0140 | 14.75 | 53.915 | 10 |
| 30 | B 7 | 0.0000 0.0200 0.0000 | 8.53 | 22.052 | 10 |
| 31 | F 25 | 0.0139 0.0000 −0.0143 | 7.21 | 15.487 | 10 |
| 32 | F 25 | 0.0143 0.0000 0.0140 | 5.21 | 3.752 | 10 |
| 33 | F 25 | 0.0000 0.0200 0.0000 | 10.49 | 30.741 | 10 |
| 34 | F 28 | 0.0139 0.0000 −0.0143 | 13.07 | 40.231 | 10 |
| 35 | F 28 | 0.0143 0.0000 0.0140 | 5.10 | 5.975 | 10 |
| 36 | F 28 | 0.0000 0.0200 0.0000 | 5.43 | 6.151 | 10 |
| 37 | F 34 | 0.0139 0.0000 −0.0143 | 7.03 | 13.874 | 10 |
| 38 | F 34 | 0.0143 0.0000 0.0140 | 4.93 | 3.348 | 10 |
| 39 | F 34 | 0.0000 0.0200 0.0000 | 11.58 | 36.717 | 10 |
| 40 | F 40 | 0.0139 0.0000 −0.0143 | 5.88 | 8.267 | 10 |
| 41 | F 40 | 0.0143 0.0000 0.0140 | 11.19 | 33.216 | 10 |
| 42 | F 40 | 0.0000 0.0200 0.0000 | 6.17 | 8.497 | 10 |
| 43 | F 46 | 0.0139 0.0000 −0.0143 | 9.46 | 25.768 | 10 |
| 44 | F 46 | 0.0143 0.0000 0.0140 | 8.42 | 20.122 | 10 |
| 45 | F 46 | 0.0000 0.0200 0.0000 | 6.09 | 9.673 | 10 |
| 46 | F 55 | 0.0139 0.0000 −0.0143 | 12.07 | 37.558 | 10 |
| 47 | F 55 | 0.0143 0.0000 0.0140 | 5.84 | 9.290 | 10 |
| 48 | F 55 | 0.0000 0.0200 0.0000 | 4.89 | 3.183 | 10 |

## The run that the report quotes

```
DAV:   4    -0.666070154655E+03   -0.77343E-02   -0.51059E-02  1120   0.114E+00    0.433E-01
DAV:   5    -0.666066208812E+03    0.39458E-02   -0.15198E-02  1144   0.497E-01    0.605E-02
DAV:   6    -0.666066416161E+03   -0.20735E-03   -0.10160E-03  1184   0.112E-01    0.330E-02
DAV:   7    -0.666066427215E+03   -0.11054E-04   -0.19621E-05   888   0.234E-02    0.134E-02
DAV:   8    -0.666066415377E+03    0.11839E-04   -0.17223E-05   848   0.205E-02    0.429E-03
DAV:   9    -0.666066410456E+03    0.49206E-05   -0.20428E-06   512   0.857E-03    0.113E-03
DAV:  10    -0.666066410763E+03   -0.30718E-06   -0.86954E-07   488   0.377E-03
   1 F= -.66606641E+03 E0= -.66606641E+03  d E =-.146074E-21
```

```
  FREE ENERGIE OF THE ION-ELECTRON SYSTEM (eV)
  ---------------------------------------------------
  free  energy   TOTEN  =      -666.06641076 eV

  energy  without entropy=     -666.06641076  energy(sigma->0) =     -666.06641076
 POSITION                                       TOTAL-FORCE (eV/Angst)
 -----------------------------------------------------------------------------------
     -2.40209     -1.80418     -1.50129         0.054950     -1.196942     -0.053246
     -6.83352     -1.82418     -1.50949         0.013417     -0.019050     -0.007654
    -11.26495     -1.82418     -1.51769         0.011245     -0.018865     -0.007047
     -7.48164     -8.58243      4.81661        -0.012391      0.006168      0.006871
     -5.43990     -8.58243     -1.84683        -0.012362      0.007674      0.006970
     -9.87133     -8.58243     -1.85504        -0.012255      0.000634      0.006899
     -5.95737    -11.94921      4.94864         0.029490      0.013167     -0.002672
     -3.91563    -11.94921     -1.71481        -0.004477      0.040912     -0.006370
     -8.34706    -11.94921     -1.72301         0.010840      0.006003     -0.000174
     -4.93650     -8.32556      1.61691         0.011794      0.001420     -0.001977
     -9.36793     -8.32556      1.60871         0.011382      0.000901     -0.001559
     -7.32619     -8.32556     -5.05473         0.011205      0.001357     -0.001323
     -3.92635     -5.19095     -1.63332         0.004121      0.040694      0.006022
     -8.35778     -5.19095     -1.64152        -0.011449      0.006166      0.000763
     -5.96809     -5.19095      5.03013        -0.022593      0.011085      0.001562
     -7.85439     -4.93408      1.82223         0.010473      0.011368     -0.002611
     -5.81265     -4.93408     -4.84122         0.014001      0.007794     -0.005334
     -3.42296     -4.93408      1.83043         0.018783      0.011587     -0.019134
     -9.37865     -1.56731      1.69021        -0.012527     -0.016734     -0.003641
     -7.33691     -1.56731     -4.97324        -0.014487     -0.018305     -0.000003
     -4.94722     -1.56731      1.69841        -0.021188     -0.021414      0.000302
     -6.46077    -11.69234      1.48489        -0.011659      0.010244      0.005530
    -10.89220    -11.69234      1.47669        -0.011440      0.009402      0.001922
     -2.02934    -11.69234      1.49309        -0.011585      0.018037      0.014787
     -8.48263     -3.82489      2.16342        -0.003947     -0.000261     -0.014597
     -6.44089     -3.82489     -4.50003        -0.004704      0.001993     -0.012456
     -4.05120     -3.82489      2.17162        -0.007752      0.002116     -0.007312
     -6.72485     -4.87947      1.16863        -0.008798      0.002828      0.031645
    -11.15628     -4.87947      1.16043        -0.010350      0.003193      0.032179
     -2.29342     -4.87947      1.17683        -0.012331      0.000991      0.038414
     -7.59031    -11.63773      2.13849         0.009218      0.002518     -0.031776
     -5.54857    -11.63773     -4.52495         0.010444      0.003208     -0.032221
     -3.15888    -11.63773      2.14669         0.010393      0.001993     -0.034615
     -8.38892     -6.08950      2.15720        -0.002189     -0.010954     -0.000432
     -6.34718     -6.08950     -4.50624        -0.004081     -0.010421      0.001881
     -3.95749     -6.08950      2.16540        -0.005112     -0.012116      0.003825
     -5.83253    -10.58315      1.14370         0.004930     -0.002697      0.010024
    -10.26396    -10.58315      1.13550         0.002663     -0.003004      0.012944
     -1.40110    -10.58315      1.15190         0.003344     -0.004936      0.010290
     -3.30968    -11.46317     -0.64955        -0.004466     -0.019450     -0.009211
     -7.74111    -11.46317     -0.65775        -0.002255     -0.011579     -0.009507
    -12.17254    -11.46317     -0.66595        -0.009545     -0.013649     -0.009171
     -6.57405     -4.70491      3.96487         0.009620     -0.012644      0.006859
     -4.53231     -4.70491     -2.69858        -0.000441     -0.016959      0.001188
     -8.96374     -4.70491     -2.70678         0.003703     -0.011389      0.010192
     -6.13160     -7.80607      1.71882        -0.011101      0.002130     -0.002111
    -10.56303     -7.80607      1.71062        -0.009038      0.002106     -0.003885
     -1.70018     -7.80607      1.72703        -0.010109      0.001896     -0.002481
     -8.18355     -1.04781      1.58830         0.012343      0.007515      0.003491
     -6.14181     -1.04781     -5.07515         0.012778      0.007844      0.004260
     -3.75212     -1.04781      1.59650         0.017594      0.011345     -0.000791
     -3.03033     -2.93337     -1.16010         0.206502      0.473548     -0.127574
     -7.46176     -2.93337     -1.16831        -0.005079      0.004065     -0.010466
    -11.89318     -2.93337     -1.17651        -0.002590      0.005432     -0.011402
     -8.75923     -8.37451      0.44049         0.004083     -0.003081      0.014136
     -6.71749     -8.37451     -6.22295         0.004570     -0.003531      0.013231
     -4.32780     -8.37451      0.44870         0.003957     -0.004000      0.013891
     -2.93662     -0.66876     -1.16632        -0.228846      0.586638      0.147640
     -7.36805     -0.66876     -1.17452        -0.003900      0.012976      0.003561
    -11.79948     -0.66876     -1.18272        -0.003352      0.014124      0.001372
     -5.92624    -12.84776      1.14992         0.003372     -0.007975     -0.002903
    -10.35766    -12.84776      1.14172         0.002681     -0.006951     -0.001076
     -1.49481    -12.84776      1.15812         0.000604     -0.011887     -0.005319
     -5.55318     -2.05335      0.63314         0.004206      0.016896      0.012332
     -9.98461     -2.05335      0.62494         0.006350      0.013802      0.009309
     -1.12175     -2.05335      0.64134         0.007005      0.020735      0.009472
     -2.13801     -8.63704     -1.18503         0.010196     -0.006319     -0.032852
     -6.56944     -8.63704     -1.19323         0.009322     -0.005923     -0.032317
    -11.00087     -8.63704     -1.20143         0.009911     -0.004768     -0.032831
     -6.57680     -5.14201      6.19835        -0.001365     -0.000178     -0.013895
     -4.53506     -5.14201     -0.46510        -0.008612     -0.005133     -0.011106
     -8.96649     -5.14201     -0.47330        -0.004312      0.001613     -0.013942
     -6.94711     -7.42701      4.48164         0.002150      0.002637     -0.001284
     -4.90537     -7.42701     -2.18181        -0.000666      0.000689      0.000127
     -9.33679     -7.42701     -2.19001         0.002155      0.004892     -0.001355
     -7.74572     -1.87878      4.50035        -0.037204      0.099919      0.049816
     -5.70398     -1.87878     -2.16310        -0.010906      0.001088      0.033094
    -10.13541     -1.87878     -2.17130        -0.009202     -0.001366      0.032415
     -5.55593     -1.61625      2.86663        -0.001980      0.001321     -0.015072
     -9.98736     -1.61625      2.85842        -0.005231      0.006929     -0.010103
     -7.94562     -1.61625     -3.80502        -0.003342      0.001116     -0.014136
     -6.85340     -9.69162      4.47543         0.005310     -0.006110      0.011764
     -4.81166     -9.69162     -2.18802         0.007222     -0.007500      0.010959
     -9.24309     -9.69162     -2.19622         0.006716     -0.003242      0.009792
     -2.73125     -5.71044     -1.73523         0.009778     -0.013345      0.002392
     -7.16268     -5.71044     -1.74343         0.010944     -0.004925      0.002126
    -11.59411     -5.71044     -1.75163         0.014847     -0.006262      0.002332
     -3.30693    -11.90026     -2.88303         0.006905     -0.006184      0.019131
     -7.73836    -11.90026     -2.89123         0.004505      0.001222      0.013123
     -5.34867    -11.90026      3.78042        -0.000169      0.000227      0.017692
     -8.76198     -8.81160      2.67398        -0.005494      0.008718     -0.006205
     -6.72024     -8.81160     -3.98947        -0.005966      0.008885     -0.005811
     -4.33055     -8.81160      2.68218        -0.003093      0.009450     -0.008644
     -7.15247    -12.46870      5.05055        -0.020816     -0.009250     -0.002661
     -5.11073    -12.46870     -1.61290        -0.003513     -0.009680     -0.001663
     -9.54216    -12.46870     -1.62110        -0.011753     -0.004231     -0.002603
 -----------------------------------------------------------------------------------
    total drift:                               -0.000080     -0.000081      0.000034
```

## Frequencies at the wave vectors that the supercell holds, in THz

(0.333, 0.333, 0.000): 0.39 0.82 1.01 1.08 1.20 1.34 1.53 1.55 1.56 1.68 1.79 1.89 1.92 1.98 2.15 2.18 2.36 2.37 2.46 2.52 2.57 2.58 2.67 2.77 2.87 3.01 3.03 3.05 3.19 3.47 3.48 3.54 3.59 3.75 3.75 3.79 3.94 3.94 3.99 4.34 4.38 4.42 4.47 4.61 4.61 4.73 4.85 4.99 13.98 13.99 14.00 14.01 14.12 14.13 14.15 14.17 14.26 14.30 14.32 14.34 14.41 14.42 14.44 14.45 18.05 18.10 18.31 18.35 18.46 18.57 18.58 19.00 25.89 25.97 26.01 26.06 26.14 26.18 26.22 26.28 41.24 41.33 41.39 41.45 41.46 41.48 41.72 41.74 42.53 42.60 43.00 43.03 43.65 43.78 44.14 44.39

Further known sources of error: the phonons' missing dipole–dipole term.
